# Powder patterns and thermal motion: HgXe2F6, polymorph S7

DFT here is VASP in r²SCAN+rVV10.

The nominal charges in HgXe2F6 are Hg +2, Xe +2 and F -1.

Conventional cell of polymorph S7 at 300 K, from DFT's static cell and the learned potential's expansion by zero-point and thermal motion together
| Space group | a (Å) | b | c | α (°) | β | γ |
| --- | --- | --- | --- | --- | --- | --- |
| P1 | 4.138 | 4.215 | 59.150 | 91.6 | 91.7 | 90.1 |

Its highest X-ray peaks from 2θ = 3.1° to 70°, simulated for a wavelength of 1.5406 Å and lines 0.12° wide, each given by the reflection that adds the most at its top, and how far the learned potential's own cell would shift that
| h k l | d (Å) | 2θ (°) | Peak's height (highest = 100) | Shift in 2θ (°) |
| --- | --- | --- | --- | --- |
| 0 1 8 | 3.618 | 24.59 | 26 | −0.44 |
| 0 1 −9 | 3.591 | 24.77 | 47 | −0.38 |
| 1 0 −9 | 3.547 | 25.08 | 60 | 0.05 |
| 0 0 17 | 3.477 | 25.60 | 34 | 0.19 |
| 1 −1 0 | 2.955 | 30.22 | 100 | −0.37 |
| 0 2 −1 | 2.107 | 42.88 | 26 | −1.12 |

Mean square displacements in S7 at 300 K, in the learned potential (Å²)
| F | Xe | Hg |
| --- | --- | --- |
| 0.0308 | 0.0190 | 0.0192 |

Limits and warnings
Texture, absorption, anomalous scattering and diffuse scattering are left out.
Neutrons are strongly absorbed by natural Hg, and that absorption is left out.
With the force constants interpolated between the supercell's own wave vectors, S7 has imaginary modes down to 0.33i THz, which are left out of any sum that meets them. At q = (1/2, 1/2, 0) in the conventional cell's reciprocal axes, interpolation gives 0.33i THz, and a supercell that holds that wave vector gives 0.14i THz. So the potential has a weak instability there, and values that hang on the lowest modes are unsure.
In S7 58% of the rms force at 600 K isn't harmonic, so its values at that temperature and above are rough.
For Hg in S7 42% of the rms force isn't harmonic at 300 K, so that element's motion is rough from there.
No separate long-range electric term is added to the phonons, so the splitting of longitudinal from transverse optical modes is missing at Γ and rough near it.
